# More states and competing phases in DFT: K2Rb2AgHgAs6S18

DFT here is VASP in r²SCAN+rVV10.

S2, as DFT relaxed it:
P1; a 7.180, b 14.926, c 15.297, α 93.1, β 92.7, γ 101.6
K 0.235 0.968 0.878
K 0.609 0.776 0.821
K 0.677 0.772 0.288
K 0.073 0.592 0.154
Rb 0.883 0.127 0.254
Rb 0.802 0.220 0.752
Rb 0.502 0.403 0.161
Rb 0.009 0.570 0.704
Ag 0.881 0.969 0.714
Ag 0.344 0.909 0.339
Hg 0.412 0.416 0.648
Hg 0.336 0.459 0.378
As 0.296 0.000 0.122
As 0.208 0.003 0.549
As 0.705 0.916 0.530
As 0.746 0.045 0.947
As 0.943 0.311 0.048
As 0.884 0.388 0.489
As 0.358 0.262 0.484
As 0.379 0.342 0.876
As 0.602 0.606 0.985
As 0.526 0.650 0.585
As 0.130 0.669 0.394
As 0.079 0.748 0.986
S 0.645 0.998 0.809
S 0.347 0.055 0.256
S 0.565 0.157 0.945
S 0.395 0.827 0.999
S 0.687 0.962 0.398
S 0.189 0.947 0.678
S 0.355 0.758 0.627
S 0.399 0.828 0.513
S 0.455 0.879 0.127
S 0.508 0.094 0.575
S 0.647 0.219 0.069
S 0.525 0.150 0.455
S 0.312 0.282 0.741
S 0.993 0.364 0.182
S 0.211 0.457 0.869
S 0.039 0.136 0.925
S 0.352 0.301 0.345
S 0.756 0.373 0.617
S 0.034 0.115 0.583
S 0.048 0.183 0.469
S 0.116 0.193 0.051
S 0.183 0.471 0.533
S 0.295 0.520 0.992
S 0.347 0.606 0.321
S 0.063 0.750 0.845
S 0.641 0.627 0.125
S 0.922 0.870 0.006
S 0.681 0.421 0.855
S 0.110 0.768 0.293
S 0.518 0.584 0.712
S 0.754 0.517 0.465
S 0.846 0.564 0.348
S 0.759 0.484 0.978
S 0.824 0.740 0.620
S 0.988 0.920 0.134
S 0.875 0.800 0.503
Rb has 9 S at 3.21–4.04 Å (uncounted ones from 3.97); K has 7 S at 3.06–3.70 Å; Ag has 2 or 3 S at 2.38–2.58 Å; Hg has 3 or 4 S at 2.38–2.72 Å; As has 3 S at 2.14–2.36 Å; S–S contacts of 2.05–2.08 Å.

The relaxation of S2 on the coarser k-mesh, printed by the script:
step   energy/eV  volume/Å³  force/(eV/Å)  pressure/GPa  cycles
   1  -710.75013   1578.066        0.2517         0.693      15
   2    -710.767   1609.838        0.2489         0.373      15
   3    -710.871   1601.984        0.0669         0.081      27
   4  -710.87431   1601.505        0.0429         0.027      16
   5  -710.87676   1600.474        0.0291         0.093      27

VASP's OSZICAR for S2, on the final 4×2×2 k-mesh:
       N       E                     dE             d eps       ncg     rms          rms(c)
DAV:   1    -0.711533923676E+03   -0.71153E+03   -0.18284E+01 12015   0.265E+01    0.722E+00
DAV:   2    -0.711005189075E+03    0.52873E+00   -0.51027E+00 12525   0.129E+01    0.188E+01
DAV:   3    -0.711016091957E+03   -0.10903E-01   -0.67714E-01 13785   0.195E+00    0.154E+01
DAV:   4    -0.710996077840E+03    0.20014E-01   -0.95222E-02 15975   0.149E+00    0.403E+00
DAV:   5    -0.710915911462E+03    0.80166E-01   -0.33222E-01 13005   0.499E+00    0.290E+00
DAV:   6    -0.710935267300E+03   -0.19356E-01   -0.23688E-01 12390   0.119E+00    0.224E+00
DAV:   7    -0.710933340214E+03    0.19271E-02   -0.20771E-02 14235   0.683E-01    0.195E+00
DAV:   8    -0.710934060998E+03   -0.72078E-03   -0.34641E-03 13860   0.254E-01    0.153E+00
DAV:   9    -0.710933362000E+03    0.69900E-03   -0.81186E-04 12480   0.196E-01    0.419E-01
DAV:  10    -0.710933016378E+03    0.34562E-03   -0.95777E-04 13080   0.124E-01    0.257E-01
DAV:  11    -0.710932970361E+03    0.46017E-04   -0.35982E-04 12705   0.516E-02    0.188E-01
DAV:  12    -0.710932911981E+03    0.58380E-04   -0.27857E-05  6705   0.455E-02    0.146E-01
DAV:  13    -0.710932824459E+03    0.87521E-04   -0.45407E-04 11400   0.137E-01    0.380E-02
DAV:  14    -0.710932849848E+03   -0.25389E-04   -0.26250E-04  9135   0.301E-02    0.427E-02
DAV:  15    -0.710932847985E+03    0.18627E-05   -0.57649E-06  5220   0.118E-02
   1 F= -.71093285E+03 E0= -.71093285E+03  d E =-.316839E-19

S9, as DFT relaxed it:
P1; a 7.170, b 14.895, c 15.378, α 92.4, β 93.1, γ 101.8
K 0.246 0.970 0.884
K 0.807 0.222 0.759
K 0.027 0.573 0.708
K 0.685 0.773 0.291
Rb 0.891 0.124 0.264
Rb 0.500 0.394 0.168
Rb 0.616 0.777 0.827
Rb 0.082 0.589 0.162
Ag 0.891 0.972 0.720
Ag 0.352 0.908 0.347
Hg 0.421 0.410 0.657
Hg 0.344 0.458 0.387
As 0.300 0.999 0.128
As 0.217 0.001 0.558
As 0.713 0.911 0.537
As 0.753 0.046 0.948
As 0.947 0.307 0.057
As 0.891 0.385 0.505
As 0.372 0.261 0.493
As 0.376 0.337 0.883
As 0.600 0.600 0.992
As 0.534 0.645 0.592
As 0.135 0.668 0.405
As 0.090 0.746 0.990
S 0.653 0.009 0.809
S 0.347 0.053 0.261
S 0.573 0.158 0.950
S 0.404 0.828 0.008
S 0.695 0.960 0.406
S 0.191 0.940 0.685
S 0.362 0.753 0.633
S 0.405 0.826 0.520
S 0.459 0.878 0.136
S 0.519 0.092 0.585
S 0.651 0.215 0.075
S 0.536 0.148 0.465
S 0.313 0.276 0.749
S 0.997 0.354 0.192
S 0.208 0.452 0.871
S 0.047 0.139 0.929
S 0.355 0.300 0.355
S 0.776 0.379 0.636
S 0.043 0.113 0.593
S 0.061 0.183 0.480
S 0.121 0.189 0.056
S 0.192 0.468 0.542
S 0.290 0.514 0.993
S 0.362 0.609 0.337
S 0.086 0.748 0.850
S 0.622 0.620 0.132
S 0.931 0.868 0.007
S 0.681 0.417 0.863
S 0.115 0.767 0.304
S 0.526 0.579 0.719
S 0.762 0.514 0.475
S 0.857 0.558 0.358
S 0.756 0.477 0.987
S 0.832 0.735 0.626
S 0.991 0.916 0.136
S 0.880 0.795 0.510
Rb has 8 or 10 S at 3.24–4.15 Å (uncounted ones from 4.14); K has 6 to 8 S at 3.06–3.64 Å; Ag has 2 or 3 S at 2.38–2.58 Å; Hg has 3 or 4 S at 2.38–2.71 Å; As has 3 S at 2.15–2.36 Å; S–S contacts of 2.05–2.08 Å.

The relaxation of S9 on the coarser k-mesh, printed by the script:
step   energy/eV  volume/Å³  force/(eV/Å)  pressure/GPa  cycles
   1  -710.65758    1581.83        0.2562          0.69      14
   2  -710.67231   1613.677        0.2478         0.368      16
   3  -710.78016   1605.965        0.0628         0.061      27
   4   -710.7877   1603.815        0.0506         0.038      17
   5  -710.79063   1603.217        0.0157         0.081      20

VASP's OSZICAR for S9, on the final 4×2×2 k-mesh:
       N       E                     dE             d eps       ncg     rms          rms(c)
DAV:   1    -0.711471353615E+03   -0.71147E+03   -0.18149E+01 11835   0.271E+01    0.728E+00
DAV:   2    -0.710937986904E+03    0.53337E+00   -0.52908E+00 12420   0.125E+01    0.186E+01
DAV:   3    -0.710943213934E+03   -0.52270E-02   -0.65996E-01 13935   0.200E+00    0.152E+01
DAV:   4    -0.710902685762E+03    0.40528E-01   -0.10425E-01 15795   0.183E+00    0.379E+00
DAV:   5    -0.710832503173E+03    0.70183E-01   -0.32142E-01 13320   0.466E+00    0.289E+00
DAV:   6    -0.710851331621E+03   -0.18828E-01   -0.23865E-01 12195   0.128E+00    0.223E+00
DAV:   7    -0.710849344938E+03    0.19867E-02   -0.20578E-02 14520   0.673E-01    0.203E+00
DAV:   8    -0.710850105632E+03   -0.76069E-03   -0.36885E-03 14145   0.283E-01    0.158E+00
DAV:   9    -0.710849209864E+03    0.89577E-03   -0.11019E-03 11835   0.253E-01    0.440E-01
DAV:  10    -0.710848899224E+03    0.31064E-03   -0.13195E-03 13335   0.125E-01    0.283E-01
DAV:  11    -0.710848869466E+03    0.29758E-04   -0.30340E-04 12090   0.455E-02    0.226E-01
DAV:  12    -0.710848814352E+03    0.55114E-04   -0.35672E-05  7440   0.442E-02    0.162E-01
DAV:  13    -0.710848754672E+03    0.59680E-04   -0.42812E-04 12150   0.119E-01    0.702E-02
DAV:  14    -0.710848772816E+03   -0.18145E-04   -0.21002E-04  9300   0.291E-02    0.980E-02
DAV:  15    -0.710848769793E+03    0.30232E-05   -0.50627E-06  5220   0.126E-02
   1 F= -.71084877E+03 E0= -.71084877E+03  d E =-.783243E-19

S10, as DFT relaxed it:
P1; a 7.163, b 14.908, c 15.344, α 92.9, β 92.1, γ 101.8
K 0.224 0.964 0.874
K 0.472 0.390 0.146
K 0.601 0.772 0.822
K 0.682 0.776 0.280
Rb 0.870 0.125 0.250
Rb 0.798 0.216 0.749
Rb 0.008 0.570 0.699
Rb 0.071 0.590 0.157
Ag 0.873 0.967 0.707
Ag 0.350 0.912 0.341
Hg 0.415 0.415 0.644
Hg 0.347 0.463 0.370
As 0.284 0.996 0.119
As 0.209 0.008 0.544
As 0.708 0.918 0.529
As 0.736 0.041 0.944
As 0.934 0.306 0.045
As 0.888 0.389 0.489
As 0.369 0.266 0.474
As 0.370 0.337 0.871
As 0.588 0.598 0.987
As 0.527 0.653 0.587
As 0.131 0.673 0.400
As 0.060 0.744 0.984
S 0.639 0.993 0.807
S 0.339 0.053 0.251
S 0.556 0.154 0.942
S 0.379 0.821 0.997
S 0.693 0.962 0.396
S 0.192 0.957 0.675
S 0.357 0.762 0.629
S 0.401 0.831 0.515
S 0.437 0.872 0.125
S 0.510 0.099 0.568
S 0.636 0.215 0.065
S 0.536 0.154 0.447
S 0.311 0.279 0.736
S 0.986 0.355 0.180
S 0.201 0.452 0.863
S 0.031 0.132 0.921
S 0.367 0.306 0.336
S 0.758 0.372 0.617
S 0.035 0.121 0.574
S 0.060 0.186 0.458
S 0.106 0.188 0.046
S 0.190 0.470 0.529
S 0.279 0.511 0.986
S 0.357 0.615 0.329
S 0.050 0.747 0.843
S 0.602 0.612 0.128
S 0.908 0.867 0.004
S 0.675 0.418 0.853
S 0.112 0.773 0.300
S 0.516 0.583 0.711
S 0.757 0.518 0.469
S 0.853 0.568 0.353
S 0.745 0.475 0.978
S 0.825 0.743 0.621
S 0.973 0.917 0.132
S 0.877 0.802 0.503
Rb has 8 to 10 S at 3.20–3.98 Å; K has 7 or 8 S at 3.05–3.84 Å (uncounted ones from 3.76); Ag has 2 or 3 S at 2.39–2.58 Å; Hg has 3 or 4 S at 2.37–2.72 Å; As has 3 S at 2.15–2.35 Å; S–S contacts of 2.05–2.08 Å.

The relaxation of S10 on the coarser k-mesh, printed by the script:
step   energy/eV  volume/Å³  force/(eV/Å)  pressure/GPa  cycles
   1  -710.66275   1579.007        0.2505         0.696      15
   2  -710.67813   1610.797        0.2616         0.373      18
   3  -710.78561   1603.418        0.0615         0.081      24
   4  -710.79111   1600.265        0.0451         0.062      17
   5  -710.79377   1600.146        0.0139         0.064      21

VASP's OSZICAR for S10, on the final 4×2×2 k-mesh:
       N       E                     dE             d eps       ncg     rms          rms(c)
DAV:   1    -0.711406793981E+03   -0.71141E+03   -0.17465E+01 11865   0.256E+01    0.711E+00
DAV:   2    -0.710921845255E+03    0.48495E+00   -0.47927E+00 12435   0.126E+01    0.178E+01
DAV:   3    -0.710929079230E+03   -0.72340E-02   -0.64974E-01 13980   0.199E+00    0.143E+01
DAV:   4    -0.710898078335E+03    0.31001E-01   -0.94692E-02 16155   0.165E+00    0.350E+00
DAV:   5    -0.710835977129E+03    0.62101E-01   -0.30504E-01 13230   0.467E+00    0.292E+00
DAV:   6    -0.710852470508E+03   -0.16493E-01   -0.21685E-01 12075   0.127E+00    0.218E+00
DAV:   7    -0.710850380153E+03    0.20904E-02   -0.18405E-02 14550   0.618E-01    0.191E+00
DAV:   8    -0.710850848047E+03   -0.46789E-03   -0.32270E-03 14175   0.225E-01    0.145E+00
DAV:   9    -0.710850078250E+03    0.76980E-03   -0.90069E-04 12345   0.221E-01    0.397E-01
DAV:  10    -0.710849771090E+03    0.30716E-03   -0.11871E-03 13380   0.133E-01    0.229E-01
DAV:  11    -0.710849736149E+03    0.34941E-04   -0.38176E-04 12345   0.556E-02    0.161E-01
DAV:  12    -0.710849702242E+03    0.33906E-04   -0.22637E-05  5955   0.389E-02    0.126E-01
DAV:  13    -0.710849658661E+03    0.43581E-04   -0.34646E-04 11355   0.110E-01    0.481E-02
DAV:  14    -0.710849675955E+03   -0.17294E-04   -0.17418E-04  8730   0.271E-02
   1 F= -.71084968E+03 E0= -.71084968E+03  d E =-.366356E-23

S11, as DFT relaxed it:
P1; a 7.158, b 14.910, c 15.379, α 92.7, β 92.6, γ 101.7
K 0.234 0.967 0.877
K 0.478 0.392 0.151
K 0.021 0.576 0.698
K 0.683 0.776 0.284
Rb 0.878 0.126 0.255
Rb 0.803 0.224 0.752
Rb 0.607 0.775 0.824
Rb 0.074 0.591 0.158
Ag 0.882 0.975 0.713
Ag 0.352 0.913 0.342
Hg 0.412 0.414 0.645
Hg 0.345 0.462 0.372
As 0.290 0.999 0.122
As 0.211 0.007 0.548
As 0.710 0.916 0.531
As 0.743 0.046 0.944
As 0.941 0.308 0.049
As 0.887 0.391 0.495
As 0.374 0.267 0.478
As 0.369 0.340 0.873
As 0.590 0.599 0.991
As 0.528 0.651 0.587
As 0.131 0.673 0.400
As 0.074 0.746 0.986
S 0.644 0.005 0.807
S 0.339 0.055 0.254
S 0.563 0.159 0.946
S 0.390 0.825 0.003
S 0.695 0.963 0.399
S 0.191 0.952 0.677
S 0.357 0.759 0.628
S 0.401 0.831 0.515
S 0.446 0.877 0.130
S 0.513 0.098 0.573
S 0.643 0.218 0.070
S 0.538 0.153 0.453
S 0.311 0.280 0.740
S 0.994 0.357 0.184
S 0.201 0.456 0.864
S 0.039 0.136 0.924
S 0.361 0.305 0.340
S 0.769 0.385 0.625
S 0.039 0.121 0.580
S 0.063 0.188 0.465
S 0.113 0.190 0.050
S 0.190 0.472 0.531
S 0.280 0.514 0.988
S 0.359 0.614 0.331
S 0.074 0.746 0.846
S 0.603 0.612 0.131
S 0.918 0.869 0.003
S 0.674 0.421 0.857
S 0.114 0.773 0.300
S 0.516 0.581 0.712
S 0.758 0.519 0.468
S 0.853 0.566 0.352
S 0.745 0.476 0.982
S 0.827 0.740 0.622
S 0.979 0.918 0.131
S 0.878 0.800 0.505
Rb has 8 to 10 S at 3.19–4.04 Å; K has 7 or 8 S at 3.07–3.85 Å (uncounted ones from 3.75); Ag has 2 or 3 S at 2.38–2.58 Å; Hg has 3 or 4 S at 2.37–2.74 Å; As has 3 S at 2.15–2.35 Å; S–S contacts of 2.05–2.08 Å.

The relaxation of S11 on the coarser k-mesh, printed by the script:
step   energy/eV  volume/Å³  force/(eV/Å)  pressure/GPa  cycles
   1  -710.63719   1582.768        0.2586         0.692      15
   2  -710.65338   1614.634        0.2518         0.381      15
   3     -710.76   1607.764         0.134         0.016      17
   4  -710.74552   1592.382        0.1807         0.098      21
   5  -710.76328   1595.793        0.0939          0.11      17
   6  -710.76795   1600.683        0.0581         0.075      18
   7  -710.77023   1602.725        0.0334         0.051      19

VASP's OSZICAR for S11, on the final 4×2×2 k-mesh:
       N       E                     dE             d eps       ncg     rms          rms(c)
DAV:   1    -0.711483300337E+03   -0.71148E+03   -0.18461E+01 11805   0.271E+01    0.731E+00
DAV:   2    -0.710910312734E+03    0.57299E+00   -0.54094E+00 12495   0.129E+01    0.178E+01
DAV:   3    -0.710917589782E+03   -0.72770E-02   -0.72317E-01 13875   0.211E+00    0.143E+01
DAV:   4    -0.710879648363E+03    0.37941E-01   -0.10695E-01 16080   0.182E+00    0.337E+00
DAV:   5    -0.710812970491E+03    0.66678E-01   -0.31403E-01 13275   0.462E+00    0.279E+00
DAV:   6    -0.710831858492E+03   -0.18888E-01   -0.23296E-01 12135   0.122E+00    0.216E+00
DAV:   7    -0.710829303216E+03    0.25553E-02   -0.18931E-02 14520   0.665E-01    0.183E+00
DAV:   8    -0.710829815981E+03   -0.51277E-03   -0.34868E-03 14235   0.246E-01    0.134E+00
DAV:   9    -0.710828899582E+03    0.91640E-03   -0.99372E-04 12165   0.244E-01    0.396E-01
DAV:  10    -0.710828594491E+03    0.30509E-03   -0.14504E-03 13410   0.137E-01    0.239E-01
DAV:  11    -0.710828553654E+03    0.40838E-04   -0.34254E-04 11970   0.528E-02    0.154E-01
DAV:  12    -0.710828503318E+03    0.50335E-04   -0.57309E-05  8355   0.556E-02    0.103E-01
DAV:  13    -0.710828477100E+03    0.26218E-04   -0.27107E-04 11610   0.850E-02    0.390E-02
DAV:  14    -0.710828486377E+03   -0.92767E-05   -0.10978E-04  8505   0.272E-02
   1 F= -.71082849E+03 E0= -.71082849E+03  d E =-.689047E-23

S12, as DFT relaxed it:
P1; a 7.128, b 15.019, c 15.119, α 93.1, β 90.8, γ 100.1
K 0.221 0.969 0.876
K 0.793 0.218 0.751
K 0.642 0.769 0.290
K 0.035 0.584 0.154
Rb 0.828 0.129 0.255
Rb 0.459 0.406 0.153
Rb 0.001 0.565 0.706
Rb 0.601 0.780 0.817
Ag 0.872 0.973 0.704
Ag 0.092 0.920 0.349
Hg 0.427 0.413 0.648
Hg 0.355 0.457 0.379
As 0.266 0.000 0.130
As 0.222 0.006 0.545
As 0.726 0.912 0.527
As 0.729 0.048 0.943
As 0.914 0.308 0.049
As 0.895 0.384 0.488
As 0.384 0.260 0.482
As 0.367 0.340 0.878
As 0.585 0.605 0.979
As 0.532 0.649 0.578
As 0.125 0.665 0.392
As 0.074 0.751 0.990
S 0.636 0.010 0.803
S 0.289 0.047 0.267
S 0.544 0.160 0.946
S 0.383 0.833 0.004
S 0.767 0.961 0.395
S 0.187 0.947 0.674
S 0.358 0.761 0.614
S 0.419 0.830 0.500
S 0.433 0.880 0.133
S 0.525 0.087 0.573
S 0.616 0.219 0.071
S 0.559 0.148 0.455
S 0.305 0.281 0.742
S 0.959 0.359 0.184
S 0.198 0.457 0.868
S 0.021 0.138 0.921
S 0.425 0.306 0.345
S 0.766 0.366 0.620
S 0.050 0.122 0.576
S 0.078 0.184 0.458
S 0.090 0.190 0.049
S 0.189 0.464 0.532
S 0.276 0.524 0.989
S 0.330 0.595 0.311
S 0.074 0.751 0.847
S 0.617 0.629 0.120
S 0.906 0.871 0.006
S 0.670 0.416 0.852
S 0.106 0.761 0.288
S 0.503 0.582 0.706
S 0.757 0.513 0.474
S 0.836 0.567 0.356
S 0.742 0.481 0.974
S 0.826 0.733 0.619
S 0.958 0.920 0.136
S 0.896 0.795 0.503
Rb has 8 to 10 S at 3.29–3.87 Å; K has 7 or 8 S at 3.07–3.72 Å (uncounted ones from 3.77); Ag has 2 or 3 S at 2.39–2.59 Å; Hg has 3 or 4 S at 2.39–2.68 Å; As has 3 S at 2.14–2.35 Å; S–S contacts of 2.05–2.07 Å.

The relaxation of S12 on the coarser k-mesh, printed by the script:
step   energy/eV  volume/Å³  force/(eV/Å)  pressure/GPa  cycles
   1  -710.66216   1568.146        0.2528         0.701      15
   2  -710.67637   1599.712        0.2502         0.384      16
   3  -710.77793    1593.82        0.0794         0.052      23
   4   -710.7804   1587.672        0.0908         0.076      17
   5  -710.78553   1590.476        0.0158         0.057      19

VASP's OSZICAR for S12, on the final 4×2×2 k-mesh:
       N       E                     dE             d eps       ncg     rms          rms(c)
DAV:   1    -0.711484089663E+03   -0.71148E+03   -0.18559E+01 11715   0.272E+01    0.734E+00
DAV:   2    -0.710937273866E+03    0.54682E+00   -0.54343E+00 12225   0.130E+01    0.175E+01
DAV:   3    -0.710938584969E+03   -0.13111E-02   -0.71469E-01 13725   0.212E+00    0.138E+01
DAV:   4    -0.710891076673E+03    0.47508E-01   -0.11519E-01 15585   0.183E+00    0.303E+00
DAV:   5    -0.710836159541E+03    0.54917E-01   -0.34217E-01 13170   0.470E+00    0.242E+00
DAV:   6    -0.710850847411E+03   -0.14688E-01   -0.22101E-01 12570   0.155E+00    0.204E+00
DAV:   7    -0.710850924285E+03   -0.76875E-04   -0.16943E-02 14235   0.401E-01    0.189E+00
DAV:   8    -0.710850842109E+03    0.82176E-04   -0.22653E-03 14790   0.130E-01    0.148E+00
DAV:   9    -0.710850170801E+03    0.67131E-03   -0.72593E-04 13725   0.168E-01    0.540E-01
DAV:  10    -0.710849687530E+03    0.48327E-03   -0.13429E-03 13020   0.200E-01    0.277E-01
DAV:  11    -0.710849683147E+03    0.43832E-05   -0.58931E-04 11655   0.546E-02    0.217E-01
DAV:  12    -0.710849653532E+03    0.29615E-04   -0.18299E-05  5715   0.269E-02    0.187E-01
DAV:  13    -0.710849579665E+03    0.73867E-04   -0.28097E-04 11820   0.825E-02    0.684E-02
DAV:  14    -0.710849590392E+03   -0.10727E-04   -0.12334E-04  9015   0.225E-02
   1 F= -.71084959E+03 E0= -.71084959E+03  d E =-.101120E-15

KHgAsS3, as DFT relaxed it:
P21/c; a 6.102, b 15.838, c 8.263, α 90.0, β 131.0, γ 90.0
K 4e 0.286 0.083 0.709
Hg 4e 0.758 0.251 0.651
As 4e 0.264 0.406 0.700
S 4e 0.656 0.102 0.558
S 4e 0.879 0.401 0.688
S 4e 0.250 0.223 0.093
K has 6 S at 3.17–3.34 Å; Hg has 4 S at 2.43–2.86 Å; As has 3 S at 2.21–2.29 Å.

The relaxation of KHgAsS3 on the coarser k-mesh, printed by the script:
step   energy/eV  volume/Å³  force/(eV/Å)  pressure/GPa  cycles
   1  -393.40776    598.937        0.1998          0.86       9
   2  -393.42301    610.985        0.1942         0.397      14
   3  -393.48176     608.13        0.0646          0.08      16
   4  -393.50787    604.386        0.0578        -0.003      17
   5  -393.51939    602.611        0.0537         0.008      15
   6  -393.52073    602.814        0.0274         0.038      15
   7  -393.28457    602.815        0.1659         0.162      10
   8  -393.26859    614.936        0.1651        -0.252      12
   9  -393.30492    602.916        0.0445         0.041      12
  10   -393.3008    602.548         0.035         0.052      17

VASP's OSZICAR for KHgAsS3, on the final 4×4×2 k-mesh:
       N       E                     dE             d eps       ncg     rms          rms(c)
DAV:   1    -0.393416434313E+03   -0.39342E+03   -0.71653E+00  8416   0.140E+01    0.490E+00
DAV:   2    -0.393299349431E+03    0.11708E+00   -0.62312E-01 10232   0.603E+00    0.347E+00
DAV:   3    -0.393302088470E+03   -0.27390E-02   -0.22075E-01  9736   0.219E+00    0.141E+00
DAV:   4    -0.393300541615E+03    0.15469E-02   -0.23878E-02  9888   0.104E+00    0.106E+00
DAV:   5    -0.393301255953E+03   -0.71434E-03   -0.67504E-03  9248   0.373E-01    0.438E-01
DAV:   6    -0.393300784564E+03    0.47139E-03   -0.14164E-03 10224   0.289E-01    0.287E-01
DAV:   7    -0.393300789776E+03   -0.52119E-05   -0.58843E-04  9496   0.923E-02    0.878E-02
DAV:   8    -0.393300792908E+03   -0.31320E-05   -0.39296E-05  6160   0.328E-02
   1 F= -.39330079E+03 E0= -.39330079E+03  d E =-.545255E-82

RbHgAsS3, as DFT relaxed it:
P21/c; a 6.237, b 15.929, c 8.256, α 90.0, β 129.5, γ 90.0
Rb 4e 0.790 0.584 0.717
Hg 4e 0.268 0.749 0.640
As 4e 0.765 0.906 0.692
S 4e 0.758 0.783 0.570
S 4e 0.146 0.603 0.540
S 4e 0.601 0.395 0.810
Rb has 8 S at 3.30–3.82 Å; Hg has 2 S at 2.41–2.42 Å; As has 3 S at 2.20–2.29 Å.

The relaxation of RbHgAsS3 on the coarser k-mesh, printed by the script:
step   energy/eV  volume/Å³  force/(eV/Å)  pressure/GPa  cycles
   1  -424.33601    621.703        0.2184         0.873      14
   2  -424.35154    634.207        0.2106         0.422      12
   3  -424.38428    632.337        0.0458         0.068      17
   4  -424.38899    632.229        0.0314          0.09      13
   5  -424.18505    632.229        0.1599         0.129      13
   6  -424.17244    644.937        0.1578        -0.249      13
   7  -424.20001    633.106        0.0216          0.07      14

VASP's OSZICAR for RbHgAsS3, on the final 4×4×2 k-mesh:
       N       E                     dE             d eps       ncg     rms          rms(c)
DAV:   1    -0.424383351555E+03   -0.42438E+03   -0.83348E+00  8368   0.143E+01    0.819E+00
DAV:   2    -0.424195303072E+03    0.18805E+00   -0.98180E-01 10032   0.648E+00    0.736E+00
DAV:   3    -0.424197089456E+03   -0.17864E-02   -0.18774E-01 10064   0.140E+00    0.260E+00
DAV:   4    -0.424199147062E+03   -0.20576E-02   -0.30114E-02 11864   0.646E-01    0.550E+00
DAV:   5    -0.424205148132E+03   -0.60011E-02   -0.21380E-02  9800   0.906E-01    0.407E+00
DAV:   6    -0.424200301423E+03    0.48467E-02   -0.11464E-02  9280   0.786E-01    0.254E+00
DAV:   7    -0.424200258277E+03    0.43146E-04   -0.23452E-03  8984   0.125E-01    0.129E+00
DAV:   8    -0.424200224079E+03    0.34199E-04   -0.15061E-04  9688   0.489E-02    0.114E+00
DAV:   9    -0.424200098301E+03    0.12578E-03   -0.99967E-05  7664   0.568E-02    0.738E-01
DAV:  10    -0.424200020722E+03    0.77579E-04   -0.20120E-04  9016   0.684E-02    0.182E-01
DAV:  11    -0.424200010747E+03    0.99743E-05   -0.40503E-05  6560   0.285E-02    0.702E-02
DAV:  12    -0.424200009156E+03    0.15910E-05   -0.74200E-06  4256   0.111E-02
   1 F= -.42420001E+03 E0= -.42420001E+03  d E =-.124244E-37

KRb2AgHgAs2S8, as DFT relaxed it:
C2; a 9.834, b 8.318, c 10.027, α 90.0, β 96.4, γ 90.0
K 2b 0.500 0.395 0.500
Rb 4c 0.214 0.210 0.235
Ag 2b 0.500 0.937 0.500
Hg 2a 0.500 0.070 0.000
As 4c 0.723 0.227 0.252
S 4c 0.540 0.363 0.199
S 4c 0.409 0.872 0.264
S 4c 0.720 0.090 0.436
S 4c 0.738 0.061 0.077
Rb has 8 S at 3.33–3.74 Å; K has 6 S at 3.09–3.44 Å; Ag has 4 S at 2.50–2.65 Å; Hg has 2 S at 2.38 Å; As has 4 S at 2.14–2.25 Å.

The relaxation of KRb2AgHgAs2S8 on the coarser k-mesh, printed by the script:
step   energy/eV  volume/Å³  force/(eV/Å)  pressure/GPa  cycles
   1  -208.17189    403.538        0.2315          0.67      12
   2  -208.17007    411.658        0.2316         0.276      16
   3  -208.19204    406.599        0.0687         0.049      16
   4  -208.19437    407.568        0.0199        -0.002      16

VASP's OSZICAR for KRb2AgHgAs2S8, on the final 4×4×3 k-mesh:
       N       E                     dE             d eps       ncg     rms          rms(c)
DAV:   1    -0.208235725817E+03   -0.20824E+03   -0.36685E+00  4056   0.152E+01    0.500E+00
DAV:   2    -0.208191315975E+03    0.44410E-01   -0.44598E-01  5408   0.781E+00    0.382E+00
DAV:   3    -0.208195703088E+03   -0.43871E-02   -0.96108E-02  5448   0.154E+00    0.202E+00
DAV:   4    -0.208197307439E+03   -0.16044E-02   -0.14536E-02  6040   0.624E-01    0.372E+00
DAV:   5    -0.208200782685E+03   -0.34752E-02   -0.11526E-02  5208   0.137E+00    0.184E+00
DAV:   6    -0.208197768321E+03    0.30144E-02   -0.64872E-03  5080   0.122E+00    0.912E-01
DAV:   7    -0.208197745456E+03    0.22865E-04   -0.25217E-03  5832   0.244E-01    0.341E-01
DAV:   8    -0.208197816191E+03   -0.70734E-04   -0.17657E-04  5096   0.120E-01    0.319E-01
DAV:   9    -0.208197720597E+03    0.95594E-04   -0.15303E-04  4800   0.181E-01    0.609E-02
DAV:  10    -0.208197726066E+03   -0.54691E-05   -0.10050E-04  4192   0.408E-02    0.687E-02
DAV:  11    -0.208197725068E+03    0.99806E-06   -0.31645E-06  2208   0.191E-02
   1 F= -.20819773E+03 E0= -.20819773E+03  d E =-.246909E-75

K2RbAgHgAs2S8, as DFT relaxed it:
P1; a 6.366, b 6.407, c 9.966, α 85.4, β 85.5, γ 80.1
K 0.232 0.204 0.780
K 0.326 0.677 0.516
Rb 0.791 0.778 0.249
Ag 0.785 0.216 0.521
Hg 0.652 0.342 0.016
As 0.720 0.730 0.766
As 0.264 0.286 0.268
S 0.850 0.592 0.579
S 0.395 0.691 0.818
S 0.408 0.152 0.453
S 0.313 0.606 0.215
S 0.411 0.104 0.090
S 0.931 0.245 0.281
S 0.907 0.566 0.938
S 0.766 0.061 0.758
Rb has 8 S at 3.31–3.71 Å; K has 6 or 8 S at 3.08–3.74 Å; Ag has 4 S at 2.49–2.65 Å; Hg has 2 S at 2.39 Å; As has 4 S at 2.14–2.25 Å.

The relaxation of K2RbAgHgAs2S8 on the coarser k-mesh, printed by the script:
step   energy/eV  volume/Å³  force/(eV/Å)  pressure/GPa  cycles
   1   -200.4154    395.844        0.2377         0.681      11
   2   -200.4109    403.809        0.2342         0.235      17
   3  -200.43486    397.591        0.0501          0.07      15
   4  -200.43761    398.245        0.0171          0.02      17

VASP's OSZICAR for K2RbAgHgAs2S8, on the final 4×4×3 k-mesh:
       N       E                     dE             d eps       ncg     rms          rms(c)
DAV:   1    -0.200498504426E+03   -0.20050E+03   -0.38060E+00  6232   0.159E+01    0.448E+00
DAV:   2    -0.200435320881E+03    0.63184E-01   -0.46076E-01  8240   0.859E+00    0.222E+00
DAV:   3    -0.200440325538E+03   -0.50047E-02   -0.13505E-01  8608   0.234E+00    0.221E+00
DAV:   4    -0.200441390771E+03   -0.10652E-02   -0.14172E-02  8320   0.689E-01    0.204E+00
DAV:   5    -0.200441383691E+03    0.70799E-05   -0.29312E-03  8008   0.349E-01    0.833E-01
DAV:   6    -0.200440722372E+03    0.66132E-03   -0.15400E-03  8448   0.521E-01    0.197E-01
DAV:   7    -0.200440745200E+03   -0.22828E-04   -0.12782E-03  9152   0.213E-01    0.200E-01
DAV:   8    -0.200440738896E+03    0.63043E-05   -0.92299E-05  7728   0.598E-02    0.509E-02
DAV:   9    -0.200440742261E+03   -0.33655E-05   -0.14862E-05  4952   0.279E-02
   1 F= -.20044074E+03 E0= -.20044074E+03  d E =-.723448-103

KRbHgAs3S9, as DFT relaxed it:
P1; a 6.114, b 8.461, c 16.562, α 80.0, β 83.1, γ 72.0
K 0.082 0.030 0.155
K 0.364 0.194 0.578
Rb 0.217 0.771 0.862
Rb 0.409 0.396 0.161
Hg 0.647 0.625 0.616
Hg 0.806 0.686 0.223
As 0.794 0.308 0.372
As 0.774 0.220 0.732
As 0.265 0.669 0.402
As 0.047 0.880 0.622
As 0.063 0.400 0.838
As 0.601 0.973 0.360
S 0.798 0.849 0.541
S 0.261 0.935 0.420
S 0.885 0.376 0.236
S 0.735 0.549 0.799
S 0.954 0.257 0.974
S 0.612 0.289 0.974
S 0.809 0.309 0.598
S 0.447 0.255 0.369
S 0.225 0.694 0.271
S 0.791 0.946 0.734
S 0.768 0.702 0.003
S 0.492 0.915 0.003
S 0.246 0.617 0.667
S 0.668 0.568 0.410
S 0.581 0.984 0.223
S 0.144 0.172 0.768
S 0.554 0.110 0.916
S 0.023 0.721 0.066
Rb has 7 S at 3.21–3.65 Å; K has 6 or 7 S at 3.09–3.77 Å; Hg has 3 or 4 S at 2.44–2.80 Å; As has 3 S at 2.12–2.48 Å; S–S contacts of 2.02–2.09 Å.

The relaxation of KRbHgAs3S9 on the coarser k-mesh, printed by the script:
step   energy/eV  volume/Å³  force/(eV/Å)  pressure/GPa  cycles
   1  -385.55436    785.803        0.1948         0.813      10
   2  -385.56732    801.623         0.198         0.457      15
   3  -385.61509    800.724        0.0884         0.109      28
   4  -385.61972    800.162        0.0317         0.037      20

VASP's OSZICAR for KRbHgAs3S9, on the final 4×3×2 k-mesh:
       N       E                     dE             d eps       ncg     rms          rms(c)
DAV:   1    -0.385736443484E+03   -0.38574E+03   -0.76770E+00  5336   0.115E+01    0.989E+00
DAV:   2    -0.385657519290E+03    0.78924E-01   -0.75328E-01  7464   0.514E+00    0.991E+00
DAV:   3    -0.385654657815E+03    0.28615E-02   -0.14171E-01  8416   0.139E+00    0.113E+01
DAV:   4    -0.385663548673E+03   -0.88909E-02   -0.62914E-02  8496   0.118E+00    0.238E+01
DAV:   5    -0.385645760803E+03    0.17788E-01   -0.12956E-01  7040   0.168E+00    0.977E+00
DAV:   6    -0.385646041147E+03   -0.28034E-03   -0.30625E-02  7160   0.620E-01    0.537E+00
DAV:   7    -0.385645988939E+03    0.52208E-04   -0.53367E-03  8576   0.227E-01    0.309E+00
DAV:   8    -0.385646009202E+03   -0.20263E-04   -0.11711E-03  8552   0.107E-01    0.481E+00
DAV:   9    -0.385645546821E+03    0.46238E-03   -0.11098E-03  7152   0.121E-01    0.271E+00
DAV:  10    -0.385645470926E+03    0.75895E-04   -0.79474E-04  7392   0.698E-02    0.105E+00
DAV:  11    -0.385645474593E+03   -0.36667E-05   -0.11236E-04  6632   0.332E-02    0.528E-01
DAV:  12    -0.385645470646E+03    0.39471E-05   -0.75373E-05  4320   0.240E-02
   1 F= -.38564547E+03 E0= -.38564547E+03  d E =-.173244E-90

RbAgAs2S6, as DFT relaxed it:
P21; a 7.039, b 7.317, c 10.191, α 90.0, β 108.0, γ 90.0
Rb 2a 0.311 0.813 0.721
Ag 2a 0.119 0.212 0.124
As 2a 0.591 0.274 0.849
As 2a 0.295 0.266 0.515
S 2a 0.330 0.404 0.911
S 2a 0.047 0.401 0.588
S 2a 0.235 0.422 0.324
S 2a 0.831 0.432 0.995
S 2a 0.103 0.258 0.770
S 2a 0.561 0.434 0.652
Rb has 9 S at 3.43–3.88 Å; Ag has 3 S at 2.46–2.61 Å; As has 3 S at 2.18–2.33 Å; S–S contacts of 2.06–2.08 Å.

The relaxation of RbAgAs2S6 on the coarser k-mesh, printed by the script:
step   energy/eV  volume/Å³  force/(eV/Å)  pressure/GPa  cycles
   1  -227.97835    492.841        0.1969         0.644      16
   2  -227.98273    502.754        0.2016         0.244      25
   3  -228.00123    499.545        0.0348         0.047      13
   4  -228.00183    499.161        0.0138         0.058      16

VASP's OSZICAR for RbAgAs2S6, on the final 4×3×3 k-mesh:
       N       E                     dE             d eps       ncg     rms          rms(c)
DAV:   1    -0.228032947108E+03   -0.22803E+03   -0.49387E+00  4536   0.147E+01    0.364E+00
DAV:   2    -0.227997828535E+03    0.35119E-01   -0.48319E-01  5376   0.712E+00    0.996E+00
DAV:   3    -0.228001370489E+03   -0.35420E-02   -0.85497E-02  5440   0.102E+00    0.669E+00
DAV:   4    -0.228002268605E+03   -0.89812E-03   -0.29847E-02  6152   0.101E+00    0.283E+00
DAV:   5    -0.228004436017E+03   -0.21674E-02   -0.44808E-02  5168   0.289E+00    0.329E+00
DAV:   6    -0.228002152023E+03    0.22840E-02   -0.14067E-02  4824   0.109E+00    0.231E+00
DAV:   7    -0.228001459035E+03    0.69299E-03   -0.24507E-03  6048   0.350E-01    0.112E+00
DAV:   8    -0.228001324559E+03    0.13448E-03   -0.65183E-04  5608   0.138E-01    0.382E-01
DAV:   9    -0.228001224511E+03    0.10005E-03   -0.90586E-05  4448   0.105E-01    0.289E-01
DAV:  10    -0.228001136514E+03    0.87997E-04   -0.24795E-04  4992   0.151E-01    0.170E-01
DAV:  11    -0.228001133995E+03    0.25193E-05   -0.95177E-05  4104   0.522E-02    0.946E-02
DAV:  12    -0.228001129049E+03    0.49461E-05   -0.43969E-06  2312   0.353E-02
   1 F= -.22800113E+03 E0= -.22800113E+03  d E =-.179458E-66

KHgAsS4, as DFT relaxed it:
Pnn2; a 10.651, b 10.796, c 6.410, α 90.0, β 90.0, γ 90.0
K 2a 0.500 0.500 0.047
K 2b 0.500 0.000 0.084
Hg 4c 0.683 0.317 0.523
As 4c 0.790 0.234 0.034
S 4c 0.778 0.079 0.239
S 4c 0.786 0.406 0.227
S 4c 0.613 0.237 0.850
S 4c 0.944 0.243 0.821
K has 8 S at 3.20–3.41 Å; Hg has 2 S at 2.38–2.40 Å; As has 4 S at 2.13–2.23 Å.

The relaxation of KHgAsS4 on the coarser k-mesh, printed by the script:
step   energy/eV  volume/Å³  force/(eV/Å)  pressure/GPa  cycles
   1  -423.98762    729.338        0.2174         0.846      10
   2  -423.98642     744.02        0.2118         0.433      14
   3  -424.00596    738.003        0.0963         0.071      19
   4  -424.02401    738.641        0.0493        -0.099      19
   5  -424.02712    736.783        0.0263         0.059      12
   6  -424.02115     733.33        0.0424         0.229      15
   7  -424.02549    735.523        0.0323         0.075      12
   8  -423.98008    746.704        0.1797        -0.584      16
   9  -424.02695    737.065        0.0179         0.017      16

VASP's OSZICAR for KHgAsS4, on the final 4×2×2 k-mesh:
       N       E                     dE             d eps       ncg     rms          rms(c)
DAV:   1    -0.424116054566E+03   -0.42412E+03   -0.72805E+00  5560   0.128E+01    0.470E+00
DAV:   2    -0.424040277697E+03    0.75777E-01   -0.53883E-01  6952   0.504E+00    0.352E+00
DAV:   3    -0.424042053140E+03   -0.17754E-02   -0.15786E-01  6632   0.189E+00    0.138E+00
DAV:   4    -0.424041507508E+03    0.54563E-03   -0.16365E-02  6560   0.825E-01    0.909E-01
DAV:   5    -0.424041706889E+03   -0.19938E-03   -0.32395E-03  6568   0.249E-01    0.181E-01
DAV:   6    -0.424041587539E+03    0.11935E-03   -0.54414E-04  5704   0.180E-01    0.106E-01
DAV:   7    -0.424041604502E+03   -0.16963E-04   -0.14057E-04  5272   0.499E-02    0.537E-02
DAV:   8    -0.424041606888E+03   -0.23855E-05   -0.14420E-05  3064   0.295E-02
   1 F= -.42404161E+03 E0= -.42404161E+03  d E =-.390977E-13

AsS2, as DFT relaxed it:
C2; a 14.366, b 4.112, c 11.328, α 90.0, β 122.8, γ 90.0
As 4c 0.684 0.052 0.060
As 4c 0.132 0.645 0.441
S 4c 0.969 0.890 0.063
S 4c 0.829 0.416 0.141
S 4c 0.707 0.511 0.358
S 4c 0.915 0.986 0.436
As has 3 S at 2.26–2.33 Å; S–S contacts of 2.05–2.06 Å.

The relaxation of AsS2 on the coarser k-mesh, printed by the script:
step   energy/eV  volume/Å³  force/(eV/Å)  pressure/GPa  cycles
   1  -121.15786    318.318        0.1099        -0.691       8
   2  -121.19479     311.98         0.112        -0.535      10
   3  -121.24716    304.801        0.1046        -0.383      10
   4  -121.29259    297.831        0.1026        -0.211      10
   5  -121.33079    291.024        0.1077        -0.015      10
   6  -121.35628    284.768        0.1017          0.14       9
   7  -121.36456    278.942        0.0637         0.313       9
   8  -121.36654    281.004         0.034          0.11      11
   9  -121.36709    281.187        0.0102         0.069      10

VASP's OSZICAR for AsS2, on the final 6×3×3 k-mesh:
       N       E                     dE             d eps       ncg     rms          rms(c)
DAV:   1    -0.121379112667E+03   -0.12138E+03   -0.30050E+00  3681   0.108E+01    0.210E+00
DAV:   2    -0.121376692266E+03    0.24204E-02   -0.88594E-02  4240   0.200E+00    0.156E+00
DAV:   3    -0.121376781205E+03   -0.88940E-04   -0.32317E-02  4072   0.930E-01    0.185E-01
DAV:   4    -0.121376424372E+03    0.35683E-03   -0.65601E-03  4504   0.646E-01    0.127E-01
DAV:   5    -0.121376389749E+03    0.34623E-04   -0.60505E-04  4556   0.120E-01    0.651E-02
DAV:   6    -0.121376385346E+03    0.44032E-05   -0.68308E-05  4224   0.466E-02    0.245E-02
DAV:   7    -0.121376381153E+03    0.41926E-05   -0.11790E-05  3067   0.260E-02    0.259E-03
DAV:   8    -0.121376381393E+03   -0.23984E-06   -0.26402E-06  2208   0.131E-02
   1 F= -.12137638E+03 E0= -.12137638E+03  d E =-.692961E-31

As4S5, as DFT relaxed it:
P21/m; a 7.147, b 8.136, c 7.964, α 90.0, β 101.4, γ 90.0
As 4f 0.744 0.990 0.394
As 2e 0.543 0.250 0.955
As 2e 0.194 0.250 0.980
S 2e 0.211 0.250 0.456
S 4f 0.451 0.963 0.226
S 4f 0.914 0.967 0.186
As has 2 or 3 S at 2.25–2.27 Å; As–As contacts of 2.54 Å.

The relaxation of As4S5 on the coarser k-mesh, printed by the script:
step   energy/eV  volume/Å³  force/(eV/Å)  pressure/GPa  cycles
   1  -195.34532    508.232        0.0999        -0.701      10
   2  -195.40407    498.135        0.1011        -0.579      11
   3  -195.48587    482.282        0.0861        -0.392      12
   4  -195.53999    466.421        0.0573         -0.12      11
   5  -195.55464    451.695        0.0228         0.125      10
   6  -195.55527    454.089        0.0187         0.056      11
   7  -195.55627    455.682        0.0031         0.004      11
   8  -195.55659    454.003        0.0039         0.091       9

VASP's OSZICAR for As4S5, on the final 4×3×3 k-mesh:
       N       E                     dE             d eps       ncg     rms          rms(c)
DAV:   1    -0.195574216613E+03   -0.19557E+03   -0.48320E+00  3366   0.113E+01    0.255E+00
DAV:   2    -0.195571231484E+03    0.29851E-02   -0.17811E-01  4224   0.379E+00    0.174E+00
DAV:   3    -0.195570933045E+03    0.29844E-03   -0.68013E-02  3880   0.147E+00    0.234E-01
DAV:   4    -0.195570781309E+03    0.15174E-03   -0.17687E-02  3856   0.146E+00    0.188E-01
DAV:   5    -0.195570949897E+03   -0.16859E-03   -0.38190E-03  4952   0.376E-01    0.857E-02
DAV:   6    -0.195570979399E+03   -0.29502E-04   -0.56871E-04  4264   0.274E-01    0.439E-02
DAV:   7    -0.195570981821E+03   -0.24218E-05   -0.11413E-04  3448   0.105E-01    0.644E-03
DAV:   8    -0.195570989063E+03   -0.72428E-05   -0.69557E-05  2464   0.403E-02    0.353E-03
DAV:   9    -0.195570990577E+03   -0.15137E-05   -0.47605E-06  1836   0.211E-02
   1 F= -.19557099E+03 E0= -.19557099E+03  d E =-.643674E-37

RbAg2AsS3, as DFT relaxed it:
P-1; a 6.583, b 9.485, c 10.808, α 90.2, β 92.7, γ 91.5
Rb 2i 0.809 0.070 0.137
Rb 2i 0.303 0.070 0.378
Ag 2i 0.921 0.642 0.041
Ag 2i 0.469 0.420 0.149
Ag 2i 0.997 0.742 0.352
Ag 2i 0.424 0.643 0.451
As 2i 0.464 0.707 0.152
As 2i 0.966 0.438 0.354
S 2i 0.383 0.204 0.014
S 2i 0.862 0.411 0.154
S 2i 0.169 0.822 0.157
S 2i 0.630 0.812 0.320
S 2i 0.307 0.410 0.355
S 2i 0.848 0.225 0.429
Rb has 7 S at 3.23–3.86 Å; Ag has 3 or 4 S at 2.52–2.74 Å; As has 3 S at 2.25–2.31 Å.

The relaxation of RbAg2AsS3 on the coarser k-mesh, printed by the script:
step   energy/eV  volume/Å³  force/(eV/Å)  pressure/GPa  cycles
   1  -378.89201    698.053        0.1399        -0.995      13
   2  -378.95562     684.18        0.1355        -0.421      18
   3  -378.99736    673.817        0.0285         0.028      19

VASP's OSZICAR for RbAg2AsS3, on the final 4×3×2 k-mesh:
       N       E                     dE             d eps       ncg     rms          rms(c)
DAV:   1    -0.379215893069E+03   -0.37922E+03   -0.89393E+00  7432   0.158E+01    0.590E+00
DAV:   2    -0.379010836086E+03    0.20506E+00   -0.13712E+00  8560   0.101E+01    0.128E+01
DAV:   3    -0.379024932678E+03   -0.14097E-01   -0.25649E-01  9216   0.152E+00    0.734E+00
DAV:   4    -0.379020620355E+03    0.43123E-02   -0.56588E-02  9496   0.164E+00    0.238E+00
DAV:   5    -0.379018066172E+03    0.25542E-02   -0.58925E-02  8680   0.200E+00    0.346E+00
DAV:   6    -0.379016216217E+03    0.18500E-02   -0.15101E-02  8000   0.905E-01    0.219E+00
DAV:   7    -0.379015957057E+03    0.25916E-03   -0.28757E-03 10168   0.192E-01    0.797E-01
DAV:   8    -0.379015804234E+03    0.15282E-03   -0.38425E-04  9760   0.120E-01    0.628E-01
DAV:   9    -0.379015717153E+03    0.87081E-04   -0.17934E-04  8096   0.907E-02    0.377E-01
DAV:  10    -0.379015689810E+03    0.27343E-04   -0.27626E-05  4272   0.444E-02    0.282E-01
DAV:  11    -0.379015669024E+03    0.20786E-04   -0.22050E-04  7616   0.887E-02    0.404E-02
DAV:  12    -0.379015670645E+03   -0.16203E-05   -0.26042E-05  4048   0.214E-02
   1 F= -.37901567E+03 E0= -.37901567E+03  d E =-.885330E-29

RbS3, as DFT relaxed it:
P-1; a 4.452, b 9.086, c 11.012, α 84.7, β 84.0, γ 88.4
Rb 2i 0.962 0.664 0.098
Rb 2i 0.894 0.309 0.385
S 2i 0.464 0.347 0.146
S 2i 0.410 0.601 0.330
S 2i 0.471 0.136 0.091
S 2i 0.170 0.009 0.208
S 2i 0.343 0.963 0.376
S 2i 0.637 0.780 0.368
Rb has 10 or 11 S at 3.36–4.06 Å; S–S contacts of 2.04–2.09 Å.

The relaxation of RbS3 on the coarser k-mesh, printed by the script:
step   energy/eV  volume/Å³  force/(eV/Å)  pressure/GPa  cycles
   1  -167.57207    468.509        0.1008        -0.623      10
   2  -167.61222    459.191        0.1059        -0.394      11
   3  -167.65743     445.76         0.039        -0.102      13
   4  -167.66069     440.34         0.018         0.079      10
   5  -167.66169    440.981        0.0075         0.073      13

VASP's OSZICAR for RbS3, on the final 5×3×2 k-mesh:
       N       E                     dE             d eps       ncg     rms          rms(c)
DAV:   1    -0.167754524595E+03   -0.16775E+03   -0.35264E+00  3120   0.757E+00    0.181E+01
DAV:   2    -0.167681432790E+03    0.73092E-01   -0.39526E-01  3136   0.244E+00    0.665E+00
DAV:   3    -0.167674225043E+03    0.72077E-02   -0.62007E-02  3904   0.788E-01    0.806E+00
DAV:   4    -0.167667092194E+03    0.71328E-02   -0.30374E-02  3252   0.640E-01    0.578E+00
DAV:   5    -0.167664720512E+03    0.23717E-02   -0.10560E-02  3392   0.459E-01    0.262E+00
DAV:   6    -0.167664891932E+03   -0.17142E-03   -0.41547E-03  3120   0.212E-01    0.123E-01
DAV:   7    -0.167664812689E+03    0.79243E-04   -0.37397E-04  3536   0.646E-02    0.299E-01
DAV:   8    -0.167664797938E+03    0.14751E-04   -0.71677E-05  2952   0.310E-02    0.921E-02
DAV:   9    -0.167664788552E+03    0.93857E-05   -0.12192E-04  3208   0.383E-02    0.388E-01
DAV:  10    -0.167664791726E+03   -0.31736E-05   -0.17871E-05  2520   0.140E-02
   1 F= -.16766479E+03 E0= -.16766479E+03  d E =-.295382E-24
